# A search for the easiest hydrolysis for F1-1: LiLaYGe3Se9Cl

Its self-consistent runs, the preliminary ones and those for corrections included. Energies and band edges depend on the program, functional, cutoff and k-points
| Program | Functional | Cutoff (eV) | Cell | Å³/atom | k-points | Energy (eV) | Pressure (GPa) | Largest force (eV/Å) |
| --- | --- | --- | --- | --- | --- | --- | --- | --- |
| VASP | r2scan+rvv10 (spin) | 500 | La2Cl6 | 26.934 | 9 | −115.72339 |  | 0.0185 |
| VASP | r2scan+rvv10 | 600 | La2Cl6 | 26.326 | 9 | −115.74468 | 0.007 | 0.0037 |
| VASP | r2scan+rvv10 | 600 | La2Cl6 | 26.326 | 16 | −115.74474 | 0.091 | 0.0021 |
| VASP | r2scan+rvv10 (spin) | 500 | Li1Cl1 | 16.998 | 10 | −14.03082 |  | 0.0000 |
| VASP | r2scan+rvv10 | 600 | Li1Cl1 | 16.451 | 10 | −14.03993 | −0.006 | 0.0000 |
| VASP | r2scan+rvv10 | 600 | Li1Cl1 | 16.451 | 35 | −14.04104 | 0.012 | 0.0000 |
| VASP | r2scan+rvv10 (spin) | 500 | Ge2Se4 | 28.101 | 6 | −85.32392 |  | 0.0146 |
| VASP | r2scan+rvv10 | 600 | Ge2Se4 | 28.296 | 5 | −85.18524 | 0.009 | 0.0044 |
| VASP | r2scan+rvv10 | 600 | Ge2Se4 | 28.296 | 18 | −85.31183 | −0.188 | 0.1117 |
| VASP | r2scan+rvv10 (spin) | 500 | La2Y6Se12 | 27.485 | 6 | −393.85164 |  | 0.0725 |
| VASP | r2scan+rvv10 | 600 | La2Y6Se12 | 27.015 | 5 | −393.87517 | −0.002 | 0.0133 |
| VASP | r2scan+rvv10 | 600 | La2Y6Se12 | 27.015 | 18 | −393.91527 | −0.002 | 0.0224 |
| VASP | r2scan+rvv10 (spin) | 500 | La6Li2Ge2Se14 | 25.807 | 4 | −451.52293 |  | 0.0803 |
| VASP | r2scan+rvv10 | 600 | La6Li2Ge2Se14 | 25.298 | 4 | −451.55085 | 0.078 | 0.0029 |
| VASP | r2scan+rvv10 | 600 | La6Li2Ge2Se14 | 25.298 | 9 | −451.56364 | 0.381 | 0.0051 |
| VASP | r2scan+rvv10 | 600 | O1H2 | 650.000 | 1 | −15.06425 | −0.002 | 0.0013 |
| VASP | r2scan+rvv10 | 600 | O1H2 | 650.000 | 1 | −15.06426 | −0.002 | 0.0012 |
| VASP | r2scan+rvv10 | 600 | Se1H2 | 650.000 | 1 | −20.67330 | −0.001 | 0.0005 |
| VASP | r2scan+rvv10 | 600 | Se1H2 | 650.000 | 1 | −20.67330 | −0.001 | 0.0004 |
| VASP | r2scan+rvv10 (spin) | 500 | Y8Se12 | 29.041 | 6 | −374.41968 |  | 0.0348 |
| VASP | r2scan+rvv10 | 600 | Y8Se12 | 28.615 | 4 | −374.46440 | 0.005 | 0.0038 |
| VASP | r2scan+rvv10 | 600 | Y8Se12 | 28.615 | 15 | −374.45224 | 0.040 | 0.0111 |
| VASP | r2scan+rvv10 (spin) | 500 | Li1Y1Se2 | 23.031 | 8 | −60.33418 |  | 0.0407 |
| VASP | r2scan+rvv10 | 600 | Li1Y1Se2 | 22.978 | 8 | −60.29028 | 0.017 | 0.0044 |
| VASP | r2scan+rvv10 | 600 | Li1Y1Se2 | 22.978 | 35 | −60.33837 | −0.153 | 0.0166 |
| VASP | r2scan+rvv10 (spin) | 500 | Y4H8Cl4O8 | 11.697 | 8 | −233.14868 |  | 0.2241 |
| VASP | r2scan+rvv10 | 600 | Y4H8Cl4O8 | 11.684 | 6 | −233.21464 | 0.007 | 0.0073 |
| VASP | r2scan+rvv10 | 600 | Y4H8Cl4O8 | 11.684 | 24 | −233.21725 | −0.041 | 0.0083 |
| VASP | r2scan+rvv10 (spin) | 500 | Y2H4Cl2O4 | 11.714 | 14 | −116.56546 |  | 0.1431 |
| VASP | r2scan+rvv10 | 600 | Y2H4Cl2O4 | 11.656 | 13 | −116.59991 | −0.009 | 0.0097 |
| VASP | r2scan+rvv10 | 600 | Y2H4Cl2O4 | 11.656 | 44 | −116.60028 | −0.056 | 0.0098 |
